# Self-consistent phonons for Ni3Sn2: CaNi5Sn3

Its self-consistent runs, the preliminary ones and those for corrections included. Energies and band edges depend on the cutoff and k-points, and different programs and functionals share no zero
| Program | Functional | Cutoff (eV) | Cell | Å³/atom | k-points | Energy (eV) | Pressure (GPa) | Largest force (eV/Å) |
| --- | --- | --- | --- | --- | --- | --- | --- | --- |
| Our DFT code | r2scan+rvv10 | 500 | Ni12Sn8 | 14.692 | 12 | −118430.31050 | −0.159 | 0.0269 |
| Our DFT code | r2scan+rvv10 | 500 | Ni12Sn8 | 14.677 | 36 | −118430.28569 | 0.003 | 0.0009 |
| Our DFT code | r2scan+rvv10 | 500 | Ni12Sn8 | 14.677 | 69 | −118430.28711 | 0.015 | 0.0045 |
| Our DFT code | r2scan+rvv10 | 500 | Ni12Sn8 | 14.677 | 45 | −118430.29492 | 0.065 | 0.0143 |
| Our DFT code | r2scan+rvv10 | 500 | Ni24Sn16 | 15.210 | 23 | −236854.72620 | 0.360 | 7.5138 |
| Our DFT code | r2scan+rvv10 | 500 | Ni24Sn16 | 15.210 | 23 | −236856.46323 | −1.483 | 2.7400 |
| Our DFT code | r2scan+rvv10 | 500 | Ni24Sn16 | 15.210 | 23 | −236855.06051 | −0.101 | 6.2639 |
| Our DFT code | r2scan+rvv10 | 500 | Ni24Sn16 | 15.210 | 23 | −236856.29733 | −1.828 | 3.7666 |
| Our DFT code | r2scan+rvv10 | 500 | Ni24Sn16 | 15.210 | 23 | −236856.04357 | −0.954 | 4.6003 |
| Our DFT code | r2scan+rvv10 | 500 | Ni24Sn16 | 15.210 | 23 | −236854.94200 | −0.967 | 4.4820 |
| Our DFT code | r2scan+rvv10 | 500 | Ni24Sn16 | 15.210 | 23 | −236855.68438 | −0.823 | 3.9561 |
| Our DFT code | r2scan+rvv10 | 500 | Ni24Sn16 | 15.210 | 23 | −236855.48829 | −1.361 | 5.5538 |
| Our DFT code | r2scan+rvv10 | 500 | Ni24Sn16 | 15.210 | 23 | −236855.47653 | −0.275 | 3.9130 |
| Our DFT code | r2scan+rvv10 | 500 | Ni24Sn16 | 15.210 | 23 | −236856.26116 | −1.301 | 3.0612 |
| Our DFT code | r2scan+rvv10 | 500 | Ni24Sn16 | 15.210 | 23 | −236856.07121 | −0.916 | 2.8242 |
| Our DFT code | r2scan+rvv10 | 500 | Ni24Sn16 | 15.210 | 23 | −236856.93066 | −2.043 | 2.7992 |
| Our DFT code | r2scan+rvv10 | 500 | Ni24Sn16 | 15.210 | 23 | −236856.51355 | −1.201 | 2.4111 |
| Our DFT code | r2scan+rvv10 | 500 | Ni24Sn16 | 15.210 | 23 | −236854.77420 | −0.455 | 4.6213 |
